# Inelastic neutron scattering: Sn2B2OF8, polymorph S11

The nominal charges in Sn2B2OF8 are Sn +2, B +3, O -2 and F -1.

Inelastic neutron scattering of polymorph S11: peaks of a powder's coherent one-phonon spectrum at 20 K, from the learned potential's phonons, averaged over Q from 2 to 10 1/Å
A peak is a bin, 1.31 meV wide, that stands over three combined standard errors above the dip between it and any higher one. The search starts after the first bin that lies wholly above 0.1 THz, and at most the ten highest are listed.
| Energy (meV) | THz | S (fm² per meV and atom) | Standard error of S over ten batches of directions |
| --- | --- | --- | --- |
| 4.6 | 1.10 | 0.2828 | ±0.0042 |
| 9.8 | 2.37 | 0.2134 | ±0.0049 |
| 12.4 | 3.00 | 0.1990 | ±0.0015 |
| 21.5 | 5.21 | 0.0499 | ±0.0009 |
| 24.2 | 5.84 | 0.0628 | ±0.0010 |
| 28.1 | 6.79 | 0.0500 | ±0.0009 |
| 37.2 | 9.00 | 0.0885 | ±0.0013 |
| 56.8 | 13.73 | 0.0290 | ±0.0006 |
| 60.7 | 14.68 | 0.0289 | ±0.0004 |
| 68.5 | 16.57 | 0.0258 | ±0.0004 |

Limits and warnings
The bars cover the sampling alone. Incoherent scattering, absorption, scattering by several phonons and the modes' widths are left out, as is which Q and E an instrument can reach.
With the force constants interpolated between the supercell's own wave vectors, S11 has imaginary modes down to 0.36i THz, which are left out of any sum that meets them. At q = (−1/18, −1/6, 2/9) in the conventional cell's reciprocal axes, interpolation gives 0.36i THz, and a supercell that holds that wave vector gives 0.35 THz. So that mode is an artefact of the interpolation. False softness tends to overstate the atoms' thermal motion, and makes other values that hang on the lowest modes less sure.
In S11 48% of the rms force at 600 K isn't harmonic, so its values at that temperature and above are rough.
No separate long-range electric term is added to the phonons, so the splitting of longitudinal from transverse optical modes is missing at Γ and rough near it.
Neutrons are strongly absorbed by natural B, and that absorption is left out.

Wall time and hardware
The phonons, the pair distributions and the neutron spectra together, in the learned potential, for S11 (52 atoms in the cell): 90 s on one H100 and 20 CPU cores, both shared with up to five other calculations.
